# A shear to the peak of the stress for F3-1: Zn5SbSe4SCl3

Its self-consistent runs, the preliminary ones and those for corrections included. Energies and band edges depend on the cutoff and k-points, and different programs and functionals share no zero. A gap that is reported also takes in k-points off these meshes
| Program | Functional | Cutoff (eV) | Cell | Å³/atom | k-points | Energy (eV) | Band edges on its mesh (eV) | Pressure (GPa) | Largest force (eV/Å) |
| --- | --- | --- | --- | --- | --- | --- | --- | --- | --- |
| Our DFT code | r2scan+rvv10 | 500 | Zn5Sb1Se4S1Cl3 | 24.516 | 12 | −49193.58105 | 5.1495 7.1832 | 0.002 | 0.0010 |
| Our DFT code | r2scan+rvv10 | 500 | Zn5Sb1Se4S1Cl3 | 24.516 | 39 | −49193.58178 | 5.1822 7.1138 | 0.001 | 0.0020 |
| Our DFT code | r2scan+rvv10 | 500 | Zn5Sb1Se4S1Cl3 | 24.516 | 18 | −49193.58029 | 5.1523 7.1895 | 0.007 | 0.0018 |
| Our DFT code | r2scan+rvv10 | 500 | Zn5Sb1Se4S1Cl3 | 24.761 | 18 | −49193.57244 | 5.0363 7.0723 | −0.327 | 0.0010 |
| Our DFT code | r2scan+rvv10 | 500 | Zn5Sb1Se4S1Cl3 | 24.761 | 18 | −49193.57256 | 5.0326 6.9857 | −0.382 | 0.0018 |
| Our DFT code | r2scan+rvv10 | 500 | Zn5Sb1Se4S1Cl3 | 24.761 | 18 | −49193.57723 | 5.0266 7.0534 | −0.182 | 0.0022 |
| Our DFT code | r2scan+rvv10 | 500 | Zn5Sb1Se4S1Cl3 | 24.518 | 18 | −49193.58032 | 5.1526 7.1845 | −0.001 | 0.0009 |
| Our DFT code | r2scan+rvv10 | 500 | Zn5Sb1Se4S1Cl3 | 24.524 | 18 | −49193.56862 | 5.1561 7.1629 | 0.036 | 0.0004 |
| Our DFT code | r2scan+rvv10 | 500 | Zn5Sb1Se4S1Cl3 | 24.595 | 18 | −49193.56903 | 5.1142 7.1329 | −0.001 | 0.0016 |
| Our DFT code | r2scan+rvv10 | 500 | Zn5Sb1Se4S1Cl3 | 24.520 | 18 | −49193.57713 | 5.1570 7.1814 | 0.007 | 0.0003 |
| Our DFT code | r2scan+rvv10 | 500 | Zn5Sb1Se4S1Cl3 | 24.533 | 18 | −49193.57714 | 5.1495 7.1756 | −0.000 | 0.0007 |
| Our DFT code | r2scan+rvv10 | 500 | Zn5Sb1Se4S1Cl3 | 24.548 | 18 | −49193.57304 | 5.1434 7.1625 | 0.007 | 0.0014 |
| Our DFT code | r2scan+rvv10 | 500 | Zn5Sb1Se4S1Cl3 | 24.560 | 18 | −49193.57305 | 5.1365 7.1572 | 0.000 | 0.0011 |
| Our DFT code | r2scan+rvv10 | 500 | Zn5Sb1Se4S1Cl3 | 24.587 | 18 | −49193.56903 | 5.1186 7.1353 | 0.001 | 0.0011 |
| Our DFT code | r2scan+rvv10 | 500 | Zn5Sb1Se4S1Cl3 | 24.593 | 18 | −49193.56903 | 5.1158 7.1345 | 0.000 | 0.0018 |
| Our DFT code | r2scan+rvv10 | 500 | Zn5Sb1Se4S1Cl3 | 24.547 | 18 | −49193.57515 | 5.1437 7.1673 | −0.001 | 0.0009 |
| Our DFT code | r2scan+rvv10 | 500 | Zn5Sb1Se4S1Cl3 | 24.576 | 18 | −49193.57099 | 5.1265 7.1457 | −0.001 | 0.0011 |
